# HSE06 under pressure for S28: Ca3Cr2Ga2O3F18

Its self-consistent runs, the preliminary ones and those for corrections included. Energies and band edges depend on the program, functional, cutoff and k-points. A gap that is reported also takes in k-points off these meshes
| Program | Functional | Cutoff (eV) | Cell | Å³/atom | k-points | Energy (eV) | Band edges on its mesh (eV) | Pressure (GPa) | Largest force (eV/Å) |
| --- | --- | --- | --- | --- | --- | --- | --- | --- | --- |
| Our DFT code | r2scan+rvv10 (spin) | 500 | Ca3Ga2Cr2O3F18 | 12.825 | 63 | −36103.80737 | 3.6484 4.8520 | −0.008 | 0.0019 |
| Our DFT code | r2scan+rvv10 (spin) | 500 | Ca3Ga2Cr2O3F18 | 12.954 | 63 | −36103.79898 | 3.5359 4.7294 | −0.450 | 0.0024 |
| Our DFT code | r2scan+rvv10 (spin) | 500 | Ca3Ga2Cr2O3F18 | 12.954 | 63 | −36103.79614 | 3.5451 4.7281 | −0.497 | 0.0012 |
| Our DFT code | r2scan+rvv10 (spin) | 500 | Ca3Ga2Cr2O3F18 | 12.954 | 63 | −36103.79988 | 3.5453 4.7379 | −0.373 | 0.0017 |
| Our DFT code | r2scan+rvv10 (spin) | 500 | Ca3Ga2Cr2O3F18 | 12.825 | 63 | −36103.80343 | 3.6459 4.8500 | −0.068 | 0.0013 |
| Our DFT code | r2scan+rvv10 (spin) | 500 | Ca3Ga2Cr2O3F18 | 12.825 | 63 | −36103.80394 | 3.6511 4.8527 | 0.029 | 0.0012 |
| Our DFT code | r2scan+rvv10 (spin) | 500 | Ca3Ga2Cr2O3F18 | 12.825 | 63 | −36103.80075 | 3.6634 4.8411 | 0.039 | 0.0014 |
| Our DFT code | r2scan+rvv10 (spin) | 500 | Ca3Ga2Cr2O3F18 | 12.571 | 63 | −36103.78861 | 3.8621 5.0926 | 0.873 | 0.0010 |
| Our DFT code | r2scan+rvv10 (spin) | 500 | Ca3Ga2Cr2O3F18 | 13.084 | 63 | −36103.78895 | 3.4405 4.6154 | −0.789 | 0.0015 |
| Our DFT code | r2scan+rvv10 (spin) | 500 | Ca3Ga2Cr2O3F18 | 12.571 | 63 | −36103.78864 | 3.8614 5.0929 | 0.871 | 0.0010 |
| Our DFT code | r2scan+rvv10 (spin) | 500 | Ca3Ga2Cr2O3F18 | 13.084 | 63 | −36103.78896 | 3.4411 4.6150 | −0.788 | 0.0021 |
| Our DFT code | hse06 (spin) | 500 | Ca3Ga2Cr2O3F18 | 12.825 | 10 | −36042.64421 | 2.0726 5.3040 |  |  |
| Our DFT code | r2scan+rvv10 (spin) | 500 | Ca3Ga2Cr2O3F18 | 12.571 | 63 | −36103.78864 | 3.8613 5.0929 |  |  |
| Our DFT code | r2scan+rvv10 (spin) | 500 | Ca3Ga2Cr2O3F18 | 12.825 | 63 | −36103.80737 | 3.6483 4.8520 |  |  |
| Our DFT code | r2scan+rvv10 (spin) | 500 | Ca3Ga2Cr2O3F18 | 13.084 | 63 | −36103.78896 | 3.4411 4.6150 |  |  |
| Our DFT code | hse06 (spin) | 500 | Ca3Ga2Cr2O3F18 | 12.571 | 10 | −36042.51291 | 2.2562 5.5615 |  |  |
| Our DFT code | hse06 (spin) | 500 | Ca3Ga2Cr2O3F18 | 12.825 | 10 | −36042.65386 | 2.0428 5.3218 |  |  |
| Our DFT code | hse06 (spin) | 500 | Ca3Ga2Cr2O3F18 | 13.084 | 10 | −36042.75510 | 1.8351 5.0854 |  |  |
